# Phonons of ZnBr2 in DFT: Ba5MgZnFeAgBr18

Calculated with VASP (r²SCAN+rVV10) and phonopy.

## The displacements

| Run | Atom | Displacement (Å) | Energy above the undisplaced cell (meV) | Restoring force over displacement (eV/Å²) | Electronic steps |
| --- | --- | --- | --- | --- | --- |
| 1 | Zn 1 | −0.0097 −0.0097 −0.0145 | 1.32 | 6.691 | 13 |
| 2 | Br 17 | −0.0097 −0.0097 −0.0145 | 0.70 | 5.465 | 12 |
| 3 | Br 17 | 0.0097 0.0097 0.0145 | 1.44 | 5.229 | 12 |
| 4 | Zn 1 | 0.0097 0.0097 0.0145 | 1.32 | 6.692 | 12 |

## The run that the report quotes

```
DAV:   6    -0.602266090964E+03   -0.40065E-03   -0.93968E-03   696   0.172E+00    0.647E-02
DAV:   7    -0.602266049920E+03    0.41045E-04   -0.20060E-03   664   0.739E-01    0.277E-02
DAV:   8    -0.602265995018E+03    0.54902E-04   -0.45542E-04   800   0.253E-01    0.128E-02
DAV:   9    -0.602265953961E+03    0.41056E-04   -0.13128E-04   656   0.201E-01    0.734E-03
DAV:  10    -0.602265942170E+03    0.11792E-04   -0.25301E-05   520   0.852E-02    0.286E-03
DAV:  11    -0.602265935514E+03    0.66551E-05   -0.50506E-06   440   0.450E-02    0.169E-03
DAV:  12    -0.602265935446E+03    0.68809E-07   -0.36172E-06   416   0.296E-02
   1 F= -.60226594E+03 E0= -.60226594E+03  d E =-.100992E-18
```

```
  FREE ENERGIE OF THE ION-ELECTRON SYSTEM (eV)
  ---------------------------------------------------
  free  energy   TOTEN  =      -602.26593545 eV

  energy  without entropy=     -602.26593545  energy(sigma->0) =     -602.26593545
 POSITION                                       TOTAL-FORCE (eV/Angst)
 -----------------------------------------------------------------------------------
     -7.67590     -7.67590    -11.43998        -0.062658     -0.055484     -0.105237
    -11.52845      0.00000      0.00000         0.014588     -0.000594     -0.013129
     -7.68563      0.00000      0.00000         0.001858      0.001862     -0.004502
     -3.84282      0.00000      0.00000         0.001923     -0.000575     -0.004643
     -7.68563     -3.84282      0.00000        -0.000612      0.001928     -0.004684
     -3.84282     -3.84282      0.00000         0.003410      0.003384     -0.000494
     -7.68563      3.84282      0.00000        -0.000600      0.014488     -0.013091
     -3.84282      3.84282      0.00000        -0.001797     -0.001808     -0.000481
     -5.76422     -5.76422     -5.72724         0.000419     -0.000628      0.001892
     -9.60704      1.92141     -5.72724         0.001072      0.001059      0.001211
     -5.76422      1.92141     -5.72724         0.000309      0.000807      0.000904
     -1.92141      1.92141     -5.72724        -0.001863     -0.001857      0.001181
     -5.76422     -1.92141     -5.72724         0.000589      0.000577      0.000543
     -1.92141     -1.92141     -5.72724        -0.000617      0.000370      0.001850
     -5.76422      5.76422     -5.72724        -0.000824     -0.000851      0.002562
     -9.60704     -1.92141     -5.72724         0.000810      0.000332      0.000834
    -13.44986      0.00000     -9.98357         0.054085      0.000397      0.038372
     -9.60704     -0.00000     -9.98357        -0.005243     -0.000326     -0.017267
     -5.76422      0.00000     -9.98357         0.000482     -0.000293     -0.017842
     -1.92141      0.00000     -9.98357        -0.002508      0.000640     -0.009810
     -5.76422     -3.84282     -9.98357        -0.000631     -0.001083     -0.017533
     -9.60704      3.84282     -9.98357        -0.003268     -0.001565     -0.016797
     -5.76422      3.84282     -9.98357         0.003195     -0.000377     -0.016163
     -9.60704     -3.84282     -9.98357         0.000532      0.000168     -0.018157
     -7.68563     -5.76422     -7.19816         0.000430      0.000395      0.017479
    -11.52845      1.92141     -7.19816        -0.000613      0.000069      0.017475
     -7.68563      1.92141     -7.19816        -0.000478     -0.000169      0.018248
     -3.84282      1.92141     -7.19816         0.000322      0.000140      0.018308
     -7.68563     -1.92141     -7.19816        -0.000402     -0.000186      0.018271
     -3.84282     -1.92141     -7.19816        -0.000518     -0.000238      0.018161
     -7.68563      5.76422     -7.19816         0.000513     -0.000196      0.017330
    -11.52845     -1.92141     -7.19816         0.000100     -0.000160      0.017210
     -7.68563     -5.76422     -1.47092         0.000756     -0.003622      0.028665
    -11.52845      1.92141     -1.47092        -0.001603     -0.003210      0.020790
     -7.68563      1.92141     -1.47092        -0.000255     -0.005288      0.020151
     -3.84282      1.92141     -1.47092         0.000111      0.000587      0.019458
     -7.68563     -1.92141     -1.47092        -0.000277      0.000471      0.019690
     -3.84282     -1.92141     -1.47092        -0.001095     -0.000704      0.020045
     -7.68563      5.76422     -1.47092         0.000958      0.049299      0.072538
    -11.52845     -1.92141     -1.47092        -0.000340      0.003102      0.021386
    -13.44986      0.00000     -4.25633        -0.000194      0.000734     -0.019509
     -9.60704     -0.00000     -4.25633        -0.000134     -0.000413     -0.019003
     -5.76422      0.00000     -4.25633        -0.000207     -0.000501     -0.018990
     -1.92141      0.00000     -4.25633         0.000392      0.000792     -0.019736
     -5.76422     -3.84282     -4.25633        -0.000210     -0.000257     -0.019024
     -9.60704      3.84282     -4.25633         0.000050     -0.000952     -0.019739
     -5.76422      3.84282     -4.25633        -0.000118     -0.000421     -0.019725
     -9.60704     -3.84282     -4.25633         0.000160      0.000157     -0.018999
 -----------------------------------------------------------------------------------
    total drift:                                0.001511      0.001970      0.001682
```

## Frequencies at the wave vectors that the supercell holds, in THz

(0.500, 0.000, 0.000): 1.07 1.07 1.26 1.26 1.51 1.51 2.06 2.06 3.21 3.21 5.20 5.20 5.64 5.64 6.45 6.45 6.82 6.82

(0.250, −0.250, 0.000): 1.12 1.25 1.72 1.81 1.92 2.02 2.40 2.53 2.73 2.75 4.85 4.89 6.06 6.07 6.42 6.46 6.66 6.75

(0.500, 0.500, 0.000): 1.93 1.93 2.21 2.21 2.60 2.60 2.62 2.62 2.86 2.86 5.60 5.60 6.21 6.21 6.30 6.30 6.38 6.38
